# A search under pressure: Sr5Ti9Hg3PbO27

DFT here is VASP in r²SCAN+rVV10.

S1 at 5 GPa, as DFT relaxed it:
P1; a 5.419, b 9.432, c 11.571, α 113.8, β 90.0, γ 106.7
Sr 0.329 0.164 0.052
Sr 0.998 0.501 0.166
Sr 0.666 0.836 0.272
Sr 0.334 0.170 0.382
Sr 0.660 0.826 0.945
Ti 0.498 0.503 0.333
Ti 0.176 0.835 0.446
Ti 0.826 0.160 0.551
Ti 0.495 0.494 0.662
Ti 0.168 0.826 0.770
Ti 0.822 0.158 0.883
Ti 0.495 0.493 0.997
Ti 0.160 0.831 0.107
Ti 0.833 0.168 0.219
Hg 0.001 0.500 0.496
Hg 0.668 0.829 0.609
Hg 0.327 0.159 0.721
Pb 0.990 0.489 0.832
O 0.053 0.029 0.820
O 0.160 0.342 0.269
O 0.841 0.156 0.051
O 0.656 0.329 0.957
O 0.864 0.638 0.402
O 0.517 0.511 0.173
O 0.340 0.672 0.057
O 0.472 0.028 0.496
O 0.142 0.829 0.282
O 0.010 0.005 0.170
O 0.201 0.295 0.619
O 0.858 0.160 0.390
O 0.643 0.321 0.273
O 0.802 0.701 0.715
O 0.423 0.485 0.497
O 0.384 0.690 0.387
O 0.522 0.982 0.840
O 0.241 0.837 0.613
O 0.931 0.966 0.506
O 0.160 0.345 0.952
O 0.770 0.181 0.726
O 0.736 0.371 0.600
O 0.834 0.669 0.058
O 0.532 0.506 0.834
O 0.286 0.644 0.727
O 0.503 0.996 0.169
O 0.147 0.842 0.944
Sr has 11 or 12 O at 2.47–2.91 Å; Ti has 6 O at 1.85–2.05 Å; Hg has 4 or 5 O at 2.26–2.72 Å; Pb has 11 O at 2.50–2.90 Å.

VASP's OSZICAR for S1 at 5 GPa, and the stress from its OUTCAR, to which the script adds a correction for the finite basis (the Pulay stress):
       N       E                     dE             d eps       ncg     rms          rms(c)
DAV:   1    -0.722259986593E+03   -0.72226E+03   -0.11710E+01 13800   0.228E+01    0.214E+01
DAV:   2    -0.722053593621E+03    0.20639E+00   -0.15138E+00 14600   0.118E+01    0.132E+01
DAV:   3    -0.722069851557E+03   -0.16258E-01   -0.52833E-01 14936   0.668E+00    0.184E+00
DAV:   4    -0.722025751500E+03    0.44100E-01   -0.20163E-01 14816   0.365E+00    0.109E+00
DAV:   5    -0.722023815253E+03    0.19362E-02   -0.39403E-02 15216   0.120E+00    0.934E-01
DAV:   6    -0.722023699418E+03    0.11583E-03   -0.47827E-03 15040   0.402E-01    0.541E-01
DAV:   7    -0.722022995380E+03    0.70404E-03   -0.37204E-03 14456   0.338E-01    0.975E-02
DAV:   8    -0.722022995722E+03   -0.34134E-06   -0.68915E-04 14928   0.196E-01    0.590E-02
DAV:   9    -0.722023007754E+03   -0.12032E-04   -0.12804E-04 10864   0.708E-02
   1 F= -.72202301E+03 E0= -.72202301E+03  d E =-.212930E-45
  in kB      42.61017    42.75182    43.04639     0.12902    -0.05371     0.05615
  external pressure =       42.80 kB  Pullay stress =        0.00 kB

S2 at 5 GPa, as DFT relaxed it:
P1; a 5.440, b 8.588, c 11.611, α 89.3, β 89.9, γ 71.6
Sr 0.869 0.258 0.809
Sr 0.103 0.806 0.703
Sr 0.321 0.360 0.586
Sr 0.543 0.922 0.480
Sr 0.773 0.473 0.365
Ti 0.038 0.912 0.978
Ti 0.254 0.476 0.866
Ti 0.494 0.029 0.758
Ti 0.714 0.587 0.643
Ti 0.931 0.141 0.532
Ti 0.163 0.693 0.424
Ti 0.389 0.252 0.306
Ti 0.595 0.800 0.200
Ti 0.813 0.364 0.085
Hg 0.203 0.583 0.145
Hg 0.430 0.139 0.033
Hg 0.646 0.697 0.922
Pb 0.995 0.018 0.255
O 0.899 0.643 0.521
O 0.885 0.760 0.302
O 0.135 0.696 0.921
O 0.143 0.204 0.422
O 0.130 0.351 0.185
O 0.347 0.244 0.822
O 0.405 0.754 0.332
O 0.261 0.820 0.114
O 0.611 0.808 0.697
O 0.652 0.297 0.213
O 0.505 0.383 0.994
O 0.811 0.363 0.590
O 0.746 0.900 0.077
O 0.810 0.989 0.857
O 0.036 0.917 0.486
O 0.938 0.460 0.955
O 0.016 0.525 0.738
O 0.277 0.474 0.374
O 0.343 0.928 0.887
O 0.198 0.080 0.655
O 0.450 0.037 0.253
O 0.502 0.521 0.770
O 0.402 0.637 0.550
O 0.698 0.587 0.149
O 0.688 0.095 0.646
O 0.643 0.190 0.426
O 0.999 0.143 0.033
Sr has 11 or 12 O at 2.48–2.99 Å; Ti has 6 O at 1.84–2.05 Å; Hg has 2 to 7 O at 2.18–2.70 Å; Pb has 11 O at 2.48–2.91 Å.

VASP's OSZICAR for S2 at 5 GPa, and the stress from its OUTCAR, to which the script adds a correction for the finite basis (the Pulay stress):
       N       E                     dE             d eps       ncg     rms          rms(c)
DAV:   1    -0.722310741543E+03   -0.72231E+03   -0.11835E+01 14104   0.238E+01    0.209E+01
DAV:   2    -0.722104517511E+03    0.20622E+00   -0.15557E+00 14312   0.121E+01    0.131E+01
DAV:   3    -0.722106809400E+03   -0.22919E-02   -0.57952E-01 14872   0.675E+00    0.218E+00
DAV:   4    -0.722071538911E+03    0.35270E-01   -0.23709E-01 14840   0.375E+00    0.114E+00
DAV:   5    -0.722068846162E+03    0.26927E-02   -0.42433E-02 14944   0.123E+00    0.998E-01
DAV:   6    -0.722068649846E+03    0.19632E-03   -0.46976E-03 14992   0.432E-01    0.602E-01
DAV:   7    -0.722067431681E+03    0.12182E-02   -0.58921E-03 14312   0.420E-01    0.107E-01
DAV:   8    -0.722067447477E+03   -0.15796E-04   -0.10420E-03 14976   0.230E-01    0.681E-02
DAV:   9    -0.722067465008E+03   -0.17531E-04   -0.16484E-04 11472   0.782E-02    0.446E-02
DAV:  10    -0.722067470889E+03   -0.58810E-05   -0.15885E-05  6672   0.435E-02
   1 F= -.72206747E+03 E0= -.72206747E+03  d E =-.233737E-17
  in kB      42.80336    43.43151    42.79830     0.05264    -0.29626    -0.12303
  external pressure =       43.01 kB  Pullay stress =        0.00 kB

S7 at 5 GPa, as DFT relaxed it:
P1; a 5.427, b 9.478, c 11.492, α 66.2, β 76.8, γ 73.5
Sr 0.672 0.442 0.729
Sr 0.336 0.220 0.615
Sr 0.003 0.999 0.504
Sr 0.996 0.332 0.165
Sr 0.663 0.109 0.056
Ti 0.506 0.830 0.669
Ti 0.167 0.608 0.555
Ti 0.839 0.385 0.445
Ti 0.500 0.164 0.336
Ti 0.157 0.942 0.230
Ti 0.829 0.717 0.119
Ti 0.492 0.497 0.001
Ti 0.174 0.273 0.891
Ti 0.826 0.052 0.782
Hg 0.000 0.666 0.834
Hg 0.665 0.775 0.391
Hg 0.333 0.552 0.280
Pb 0.327 0.883 0.947
O 0.056 0.818 0.157
O 0.165 0.946 0.712
O 0.804 0.899 0.952
O 0.589 0.624 0.081
O 0.887 0.720 0.650
O 0.498 0.667 0.833
O 0.356 0.376 0.946
O 0.466 0.501 0.466
O 0.196 0.437 0.713
O 0.995 0.172 0.832
O 0.186 0.273 0.410
O 0.818 0.236 0.612
O 0.650 0.962 0.716
O 0.817 0.064 0.256
O 0.532 0.991 0.496
O 0.409 0.711 0.589
O 0.533 0.833 0.201
O 0.099 0.796 0.399
O 0.938 0.522 0.510
O 0.110 0.613 0.018
O 0.905 0.540 0.268
O 0.709 0.264 0.383
O 0.836 0.393 0.951
O 0.471 0.343 0.169
O 0.293 0.071 0.283
O 0.502 0.171 0.831
O 0.183 0.104 0.054
Sr has 11 or 12 O at 2.46–3.01 Å; Ti has 6 O at 1.87–2.06 Å; Hg has 2 or 5 O at 2.15–2.62 Å; Pb has 11 O at 2.46–2.86 Å.

VASP's OSZICAR for S7 at 5 GPa, and the stress from its OUTCAR, to which the script adds a correction for the finite basis (the Pulay stress):
       N       E                     dE             d eps       ncg     rms          rms(c)
DAV:   1    -0.722109181198E+03   -0.72211E+03   -0.11825E+01 18936   0.215E+01    0.213E+01
DAV:   2    -0.722053464605E+03    0.55717E-01   -0.12886E+00 20896   0.923E+00    0.135E+01
DAV:   3    -0.722085822941E+03   -0.32358E-01   -0.50846E-01 21304   0.523E+00    0.306E+00
DAV:   4    -0.722046940427E+03    0.38883E-01   -0.16630E-01 21008   0.340E+00    0.117E+00
DAV:   5    -0.722047257689E+03   -0.31726E-03   -0.41051E-02 21328   0.989E-01    0.957E-01
DAV:   6    -0.722047915037E+03   -0.65735E-03   -0.37103E-03 21832   0.428E-01    0.569E-01
DAV:   7    -0.722047202939E+03    0.71210E-03   -0.20833E-03 21136   0.324E-01    0.236E-01
DAV:   8    -0.722046987059E+03    0.21588E-03   -0.12094E-03 21024   0.224E-01    0.126E-01
DAV:   9    -0.722046971041E+03    0.16018E-04   -0.30552E-04 18656   0.889E-02    0.429E-02
DAV:  10    -0.722046974598E+03   -0.35572E-05   -0.17350E-05  9568   0.419E-02
   1 F= -.72204697E+03 E0= -.72204697E+03  d E =-.350467E-40
  in kB      41.66182    42.38436    42.69031     0.14104    -0.23153     0.07855
  external pressure =       42.25 kB  Pullay stress =        0.00 kB

HgO at 5 GPa, as DFT relaxed it:
Pnma; a 6.619, b 5.279, c 3.408, α 90.0, β 90.0, γ 90.0
Hg 4c 0.114 0.750 0.753
O 4c 0.364 0.750 0.104
Hg has 2 O at 2.04–2.05 Å.

VASP's OSZICAR for HgO at 5 GPa, and the stress from its OUTCAR, to which the script adds a correction for the finite basis (the Pulay stress):
       N       E                     dE             d eps       ncg     rms          rms(c)
DAV:   1    -0.221291917255E+03   -0.22129E+03   -0.16219E+00  6864   0.135E+01    0.216E+00
DAV:   2    -0.221263848906E+03    0.28068E-01   -0.15627E-01  8168   0.390E+00    0.122E+00
DAV:   3    -0.221262851234E+03    0.99767E-03   -0.13090E-02  7808   0.155E+00    0.546E-01
DAV:   4    -0.221262726885E+03    0.12435E-03   -0.13663E-03  6792   0.261E-01    0.116E-01
DAV:   5    -0.221262730806E+03   -0.39210E-05   -0.24445E-04  7728   0.174E-01    0.477E-02
DAV:   6    -0.221262732518E+03   -0.17125E-05   -0.26880E-05  6208   0.666E-02    0.149E-02
DAV:   7    -0.221262736331E+03   -0.38133E-05   -0.19012E-06  3432   0.151E-02    0.340E-03
DAV:   8    -0.221262737725E+03   -0.13931E-05   -0.13561E-06  3376   0.115E-02
   1 F= -.22126274E+03 E0= -.22126274E+03  d E =-.144414E-46
  in kB      46.95351    45.24320    47.13340     0.00000     0.00000     0.00000
  external pressure =       46.44 kB  Pullay stress =        0.00 kB

TiPbO3 at 5 GPa, as DFT relaxed it:
P4mm; a 3.872, b 3.872, c 4.009, α 90.0, β 90.0, γ 90.0
Ti 1a 0.000 0.000 0.569
Pb 1b 0.500 0.500 0.095
O 2c 0.500 0.000 0.505
O 1a 0.000 0.000 0.016
Ti has 5 O at 1.79–1.95 Å, not counting longer bonds; Pb has 8 O at 2.54–2.76 Å.

VASP's OSZICAR for TiPbO3 at 5 GPa, and the stress from its OUTCAR, to which the script adds a correction for the finite basis (the Pulay stress):
       N       E                     dE             d eps       ncg     rms          rms(c)
DAV:   1    -0.101702121670E+03   -0.10170E+03   -0.93713E+00  5664   0.312E+01    0.587E+00
DAV:   2    -0.100873777371E+03    0.82834E+00   -0.69630E+00  6384   0.225E+01    0.271E+00
DAV:   3    -0.100774160981E+03    0.99616E-01   -0.81679E-01  6528   0.755E+00    0.480E-01
DAV:   4    -0.100771524317E+03    0.26367E-02   -0.71314E-02  6400   0.262E+00    0.315E-01
DAV:   5    -0.100769530213E+03    0.19941E-02   -0.18241E-02  6208   0.138E+00    0.956E-02
DAV:   6    -0.100769473224E+03    0.56989E-04   -0.72064E-04  6208   0.162E-01    0.319E-02
DAV:   7    -0.100769465764E+03    0.74605E-05   -0.14552E-04  6592   0.143E-01    0.104E-02
DAV:   8    -0.100769462206E+03    0.35576E-05   -0.27087E-05  6272   0.448E-02    0.442E-03
DAV:   9    -0.100769461672E+03    0.53471E-06   -0.78202E-07  3616   0.804E-03
   1 F= -.10076946E+03 E0= -.10076946E+03  d E =-.317477E-99
  in kB      43.34876    43.34876    42.23926     0.00000    -0.00000     0.00000
  external pressure =       42.98 kB  Pullay stress =        0.00 kB

TiO2 at 5 GPa, as DFT relaxed it:
Pbcn; a 4.506, b 5.452, c 4.856, α 90.0, β 90.0, γ 90.0
Ti 4c 0.500 0.676 0.250
O 8d 0.730 0.616 0.580
Ti has 6 O at 1.86–2.07 Å.

VASP's OSZICAR for TiO2 at 5 GPa, and the stress from its OUTCAR, to which the script adds a correction for the finite basis (the Pulay stress):
       N       E                     dE             d eps       ncg     rms          rms(c)
DAV:   1    -0.146812998010E+03   -0.14681E+03   -0.21394E+00  7760   0.196E+01    0.422E+00
DAV:   2    -0.146494950496E+03    0.31805E+00   -0.71436E-01  8128   0.170E+01    0.232E+00
DAV:   3    -0.146417353334E+03    0.77597E-01   -0.98688E-02  8208   0.585E+00    0.488E-01
DAV:   4    -0.146417203701E+03    0.14963E-03   -0.15824E-02  7920   0.948E-01    0.112E-01
DAV:   5    -0.146416974464E+03    0.22924E-03   -0.11296E-03  8032   0.328E-01    0.661E-02
DAV:   6    -0.146416996131E+03   -0.21667E-04   -0.61748E-05  7200   0.585E-02    0.110E-02
DAV:   7    -0.146416991517E+03    0.46142E-05   -0.43356E-06  3504   0.342E-02    0.478E-03
DAV:   8    -0.146416990359E+03    0.11579E-05   -0.24679E-06  3456   0.346E-02
   1 F= -.14641699E+03 E0= -.14641699E+03  d E =-.158707E-20
  in kB      37.62957    37.77726    37.31990     0.00000     0.00000     0.00000
  external pressure =       37.58 kB  Pullay stress =        0.00 kB

SrTiO3 at 5 GPa, as DFT relaxed it:
R3c; a 5.468, b 5.468, c 13.358, α 90.0, β 90.0, γ 120.0
Sr 6a 0.333 0.667 0.917
Ti 6a 0.333 0.667 0.667
O 18b 0.524 0.000 0.250
Sr has 12 O at 2.60–2.86 Å; Ti has 6 O at 1.93–1.94 Å.

VASP's OSZICAR for SrTiO3 at 5 GPa, and the stress from its OUTCAR, to which the script adds a correction for the finite basis (the Pulay stress):
       N       E                     dE             d eps       ncg     rms          rms(c)
DAV:   1    -0.138801634277E+03   -0.13880E+03   -0.21323E+00  3568   0.129E+01    0.168E+01
DAV:   2    -0.138799979122E+03    0.16552E-02   -0.48406E-02  4272   0.217E+00    0.976E+00
DAV:   3    -0.138802753494E+03   -0.27744E-02   -0.40880E-02  4144   0.171E+00    0.149E+00
DAV:   4    -0.138798718056E+03    0.40354E-02   -0.11825E-02  4544   0.125E+00    0.325E-01
DAV:   5    -0.138798725409E+03   -0.73531E-05   -0.17709E-03  3648   0.260E-01    0.772E-01
DAV:   6    -0.138798660029E+03    0.65381E-04   -0.27045E-04  4176   0.147E-01    0.309E-02
DAV:   7    -0.138798658709E+03    0.13194E-05   -0.13029E-05  3152   0.225E-02
   1 F= -.13879866E+03 E0= -.13879866E+03  d E =-.958551E-20
  in kB      44.02761    44.02761    43.74573    -0.00000     0.00000     0.00000
  external pressure =       43.93 kB  Pullay stress =        0.00 kB
